# The study of a defect for F1-1: K3RbV8Ag3AuO24

Its self-consistent runs, the preliminary ones and those for corrections included. Energies and band edges depend on the cutoff and k-points, and different programs and functionals share no zero. A gap that is reported also takes in k-points off these meshes
| Program | Functional | Cutoff (eV) | Cell | Å³/atom | k-points | Energy (eV) | Band edges on its mesh (eV) | Pressure (GPa) | Largest force (eV/Å) |
| --- | --- | --- | --- | --- | --- | --- | --- | --- | --- |
| Our DFT code | r2scan+rvv10 | 500 | Rb1K3Ag3Au1V8O24 | 14.846 | 7 | −80862.48851 | 5.9804 7.9840 | −0.091 | 0.0829 |
| Our DFT code | r2scan+rvv10 | 500 | Rb1K3Ag3Au1V8O24 | 14.834 | 7 | −80862.48942 | 5.9880 7.9935 | −0.000 | 0.0032 |
| Our DFT code | r2scan+rvv10 | 500 | Rb1K3Ag3Au1V8O24 | 14.834 | 23 | −80862.48934 | 5.9899 7.9935 | 0.000 | 0.0032 |
| Our DFT code | r2scan (the frozen core as stored) | 500 | Rb1K3Ag3Au1V8O24 | 14.834 | 7 | −80888.05002 | 5.9966 8.0091 | 1.025 | 0.0643 |
| Our DFT code | r2scan (the frozen core as stored) | 500 | Rb1K3Ag3Au1V8O24 | 14.834 | 23 | −80888.04994 | 5.9987 8.0092 | 1.025 | 0.0643 |
| Our DFT code | r2scan (the frozen core as stored) | 500 | Rb1K3Ag3Au1V8O24 | 14.834 | 23 | −80888.04994 | 5.9987 8.0091 |  |  |
| Our DFT code | r2scan (the frozen core as stored) | 500 | Rb1K3Ag3Au1V8O24 | 14.834 | 23 | −80888.04994 | 5.9987 8.0092 |  |  |
| Our DFT code | hse06 (the frozen core as stored) | 500 | Rb1K3Ag3Au1V8O24 | 14.834 | 4 | −80740.96013 | 5.2903 8.4757 |  |  |
| Our DFT code | r2scan (the frozen core as stored) | 500 | Rb1K3Ag3Au1V8O24 | 14.834 | 12 | −80888.05011 | 5.9991 8.0091 | 1.025 | 0.0643 |
| VASP | r2scan | 420 | Rb1K3Ag3Au1V8O24 | 14.834 | 12 | −488.38260 |  | 1.130 | 0.7881 |
| VASP | r2scan+rvv10 | 420 | Rb1K3Ag3Au1V8O24 | 14.834 | 12 | −478.66922 |  | 0.123 | 0.8407 |
| Our DFT code | r2scan | 500 | Rb1K3Ag3Au1V8O24 | 14.834 | 7 | −80888.03906 | 5.9993 8.0128 | 1.059 | 0.0584 |
| Our DFT code | r2scan | 500 | Rb1K3Ag3Au1V8O24 | 14.834 | 23 | −80888.03898 | 6.0014 8.0128 | 1.060 | 0.0584 |
| Our DFT code | r2scan | 500 | Rb1K3Ag3Au1V8O24 | 14.834 | 7 | −80888.03906 | 5.9993 8.0128 |  |  |
| Our DFT code | r2scan | 500 | Rb1K3Ag3Au1V8O24 | 14.834 | 12 | −80888.03904 | 5.9993 8.0128 |  |  |
| VASP | r2scan+rvv10 | 420 | Ag1 | 17.278 | 104 | −21.03347 |  | −1.804 | 0.0000 |
| VASP | r2scan+rvv10 | 420 | Au1 | 17.537 | 104 | −50.38272 |  | −1.647 | 0.0000 |
| VASP | r2scan+rvv10 | 420 | K1 | 76.265 | 35 | −5.71510 |  | −0.081 | 0.0000 |
| VASP | r2scan+rvv10 | 420 | Rb1 | 94.471 | 35 | −13.64191 |  | −0.075 | 0.0000 |
| VASP | r2scan+rvv10 | 420 | V1 | 13.261 | 145 | −13.81436 |  | −1.153 | 0.0000 |
| Our DFT code | r2scan+rvv10 (spin) | 500 | Ag2Au2O4 | 14.526 | 30 | −43789.80248 | 11.2861 12.1525 | −2.358 | 0.0327 |
| Our DFT code | r2scan+rvv10 | 500 | Ag2Au2O4 | 14.068 | 30 | −43789.82885 | 11.9383 12.7687 | 0.106 | 0.0279 |
| Our DFT code | r2scan+rvv10 | 500 | Ag2Au2O4 | 14.068 | 118 | −43789.82904 | 11.9383 12.7709 | 0.106 | 0.0271 |
| Our DFT code | r2scan+rvv10 | 500 | Ag2Au2O4 | 14.068 | 100 | −43789.82902 | 11.9383 12.7354 | 0.106 | 0.0271 |
| Our DFT code | r2scan+rvv10 (spin) | 500 | V4Ag4O12 | 12.446 | 20 | −48899.35588 | 8.8614 10.4519 | −3.221 | 0.6093 |
| Our DFT code | r2scan+rvv10 | 500 | V4Ag4O12 | 12.216 | 9 | −48899.41222 | 9.1290 10.8577 | −0.006 | 0.0110 |
| Our DFT code | r2scan+rvv10 | 500 | V4Ag4O12 | 12.216 | 60 | −48899.41243 | 9.1363 10.8113 | −0.006 | 0.0110 |
| Our DFT code | r2scan+rvv10 (spin) | 500 | K3V5O14 | 14.844 | 11 | −27182.16911 | 3.5208 5.9619 | −2.906 | 0.8725 |
| Our DFT code | r2scan+rvv10 | 500 | K3V5O14 | 14.339 | 8 | −27182.25149 | 3.9265 6.3744 | −0.008 | 0.0256 |
| Our DFT code | r2scan+rvv10 | 500 | K3V5O14 | 14.339 | 31 | −27182.25141 | 3.9119 6.3744 | −0.007 | 0.0256 |
| Our DFT code | r2scan+rvv10 (spin) | 500 | Rb3V5O14 | 15.825 | 11 | −32386.58844 | 3.5078 5.9239 | −2.803 | 0.8711 |
| Our DFT code | r2scan+rvv10 | 500 | Rb3V5O14 | 15.208 | 8 | −32386.67887 | 3.9517 6.3800 | −0.008 | 0.0082 |
| Our DFT code | r2scan+rvv10 | 500 | Rb3V5O14 | 15.208 | 26 | −32386.67882 | 3.9343 6.3800 | −0.008 | 0.0082 |
| Our DFT code | r2scan+rvv10 (spin) | 500 | K2V4Ag2O12 | 14.978 | 14 | −36785.31048 | 5.5932 7.7176 | −2.520 | 0.5556 |
| Our DFT code | r2scan+rvv10 | 500 | K2V4Ag2O12 | 14.666 | 10 | −36785.37112 | 5.8480 8.0271 | −0.005 | 0.0295 |
| Our DFT code | r2scan+rvv10 | 500 | K2V4Ag2O12 | 14.666 | 47 | −36785.37115 | 5.8480 8.0222 | −0.005 | 0.0295 |

Its other runs
| Program | Run | Functional | Cutoff or basis | Atoms | k-mesh | Charge | Energy (eV) | Levels round the gap (eV) |
| --- | --- | --- | --- | --- | --- | --- | --- | --- |
| VASP | supercell | pbesol | 300 eV | 80 | one point |  | −595.36346 | 0.893 0.936 2.550 2.579 |
| VASP | supercell | pbesol | 300 eV | 79 | one point | -1 | −590.43348 | 0.747 0.824 2.379 2.395 |
| VASP | supercell | pbesol | 300 eV | 79 | one point | -1 | −590.28890 | 0.687 0.884 2.370 2.408 |
| VASP | supercell | pbesol | 300 eV | 79 | one point | +1 | −591.72354 | 0.443 0.476 0.515 2.310 |
| VASP | supercell | pbesol | 300 eV | 79 | one point | +1 | −591.74900 | 0.451 0.503 0.557 2.285 |
| VASP | supercell | pbesol | 300 eV | 79 | one point | +1 | −590.01892 | 0.784 0.874 1.274 1.867 |
| VASP | supercell | pbesol | 300 eV | 79 | one point | -1 | −590.42867 | 0.753 0.836 2.375 2.388 |
| VASP | supercell | pbesol | 300 eV | 79 | one point |  | −591.19513 | 0.574 0.605 2.353 2.386; 0.628 0.662 0.705 2.358 |
| VASP | supercell | pbesol | 300 eV | 79 | one point |  | −591.18131 | 0.594 0.627 2.349 2.380; 0.659 0.681 0.731 2.355 |
| VASP | supercell | pbesol | 300 eV | 79 | one point |  | −591.19526 | 0.586 0.620 2.352 2.386; 0.641 0.672 0.718 2.357 |
| VASP | supercell | r2scan+rvv10 | 420 eV | 80 | one point |  | −957.51840 | 0.453 0.489 2.396 2.412 |
| VASP | supercell | r2scan+rvv10 | 420 eV | 79 | one point | -1 | −934.74880 | 0.306 0.372 2.209 2.221 |
| VASP | supercell | r2scan+rvv10 | 420 eV | 79 | one point | +1 | −933.36228 | 0.333 0.433 1.098 1.598 |
| VASP | supercell distorted for a carrier | pbesol | 300 eV | 79 | one point | -1 | −590.19780 | 0.743 1.346 2.338 2.364 |
| VASP | supercell distorted for a carrier | pbesol | 300 eV | 79 | one point | -1 | −590.20368 | 0.741 1.342 2.342 2.365 |
| VASP | supercell distorted for a carrier | pbesol | 300 eV | 79 | one point | -1 | −590.16672 | 0.814 1.285 2.360 2.400 |
| VASP | supercell distorted for a carrier | r2scan+rvv10 | 420 eV | 79 | one point | -1 | −934.44889 | 0.292 1.004 2.152 2.167 |
| VASP | supercell distorted for a carrier | r2scan+rvv10 | 420 eV | 79 | one point | -1 | −934.44043 | 0.342 0.932 2.172 2.225 |
| VASP | supercell | pbesol | 300 eV | 79 | one point | -1 | −590.43768 | 0.749 0.833 2.378 2.394 |
| VASP | supercell | pbesol | 300 eV | 79 | one point | -1 | −590.43534 | 0.746 0.815 2.378 2.395 |
| VASP | supercell | pbesol | 300 eV | 80 | one point |  | −595.35762 | 0.905 0.944 2.548 2.575 |
